# Thermodynamic integration for S2: KLuBr4

Its self-consistent runs, the preliminary ones and those for corrections included. Energies and band edges depend on the cutoff and k-points, and different programs and functionals share no zero
| Program | Functional | Cutoff (eV) | Cell | Å³/atom | k-points | Energy (eV) | Pressure (GPa) | Largest force (eV/Å) |
| --- | --- | --- | --- | --- | --- | --- | --- | --- |
| VASP | r2scan+rvv10 | 600 | K4Lu4Br16 | 33.691 | 6 | −440.12151 | −0.018 | 0.0094 |
| VASP | r2scan+rvv10 | 600 | K8Lu8Br32 | 42.206 | 4 | −865.34394 | 0.848 | 3.0992 |
| VASP | r2scan+rvv10 | 600 | K4Lu4Br16 | 42.838 | 5 | −433.83743 | 0.888 | 2.2828 |
| VASP | r2scan+rvv10 | 600 | K8Lu8Br32 | 48.517 | 4 | −859.08758 | −0.574 | 2.9209 |
| VASP | r2scan+rvv10 | 600 | K4Lu4Br16 | 34.578 | 5 | −439.08275 | 0.351 | 1.4349 |
| VASP | r2scan+rvv10 | 600 | K8Lu8Br32 | 44.228 | 4 | −864.90173 | −0.504 | 2.4766 |
| VASP | r2scan+rvv10 | 600 | K4Lu4Br16 | 45.989 | 5 | −431.10836 | −0.826 | 2.7323 |
| VASP | r2scan+rvv10 | 600 | K8Lu8Br32 | 42.175 | 4 | −868.97392 | −0.141 | 2.5178 |
| VASP | r2scan+rvv10 | 600 | K4Lu4Br16 | 37.505 | 5 | −437.82947 | −0.762 | 1.1285 |
| VASP | r2scan+rvv10 | 600 | K8Lu8Br32 | 52.105 | 4 | −862.55803 | −0.215 | 2.6508 |
| VASP | r2scan+rvv10 | 600 | K4Lu4Br16 | 40.928 | 5 | −435.74743 | −0.536 | 2.3885 |
| VASP | r2scan+rvv10 | 600 | K8Lu8Br32 | 35.890 | 4 | −877.87705 | −0.295 | 1.6050 |
| VASP | r2scan+rvv10 | 600 | K4Lu4Br16 | 36.392 | 5 | −437.98368 | 0.070 | 2.0735 |
| VASP | r2scan+rvv10 | 600 | K8Lu8Br32 | 52.886 | 4 | −856.42603 | −0.520 | 4.1589 |
